# Local structure and the atoms' vibrations: KY6AgAuBr21, polymorph F1

The nominal charges in KY6AgAuBr21 are K +1, Y +3, Ag +1, Au +1 and Br -1.

Local structure and the atoms' vibrations of polymorph F1: near contacts, from the learned potential's harmonic phonons
Polymorph F1 is an ensemble of orderings, and the values are those of ordering F1-1 (P-1, 60 atoms) alone. It stands for 91% of the weight at 300 K, which is its own and that of any other orderings that weren't calculated and are assigned to it. It is periodic, so disorder among the sites isn't included.
| Pair | Contacts in the primitive cell | Mean length (Å) | Static variance (Å²) | Thermal σ² at 20 K (Å²) | At 300 K | Range of lengths (Å) | Range of σ² at 300 K |
| --- | --- | --- | --- | --- | --- | --- | --- |
| K–Br | 12 | 3.208 | 0.0099 | 0.0056 | 0.0254 | 3.115 to 3.412 | 0.0148 to 0.0535 |
| Y–Br | 72 | 2.790 | 0.0012 | 0.0023 | 0.0061 | 2.707 to 2.858 | 0.0045 to 0.0077 |
| Ag–Br from 2.66 Å | 6 | 2.736 | 0.0040 | 0.0035 | 0.0166 | 2.659 to 2.814 | 0.0102 to 0.0234 |
| Ag–Br from 3.05 Å | 2 | 3.050 | 0.0000 | 0.0062 | 0.0469 | 3.050 to 3.050 | 0.0469 to 0.0469 |
| Ag–Br from 3.37 Å | 4 | 3.376 | 0.0000 | 0.0091 | 0.0846 | 3.369 to 3.383 | 0.0812 to 0.0880 |
| Au–Br | 4 | 2.409 | 0.0000 | 0.0013 | 0.0028 | 2.406 to 2.411 | 0.0028 to 0.0029 |
| Ag–Au | 2 | 3.089 | 0.0000 | 0.0068 | 0.0655 | 3.089 to 3.089 | 0.0655 to 0.0655 |

The atoms' vibrations in ordering F1-1, where β is the reduced partition function ratio for a nominal isotope one unit heavier than the element's mean mass
| Element | Kinetic energy at 300 K (meV) | Mean force constant (N/m) | 1000 ln β per mass unit at 300 K | At 600 K |
| --- | --- | --- | --- | --- |
| K | 40.06 | 40 | 1.24 | 0.31 |
| Br | 39.83 | 67 | 0.50 | 0.13 |
| Y | 40.86 | 149 | 0.90 | 0.23 |
| Ag | 39.17 | 34 | 0.14 | 0.04 |
| Au | 39.50 | 115 | 0.14 | 0.04 |

Limits and warnings
The motion is harmonic, so the peaks are symmetric. These values have no error bar of their own.
With the force constants interpolated between the supercell's own wave vectors, ordering F1-3 has imaginary modes down to 0.02i THz, which are left out of any sum that meets them. They may be artefacts of that interpolation.
In ordering F1-1 50% of the rms force at 600 K isn't harmonic, so its values at that temperature and above are rough.
For Ag in ordering F1-1 69% of the rms force isn't harmonic at 300 K, so that element's motion is rough from there.
In ordering F1-3 63% of the rms force at 600 K isn't harmonic, so its values at that temperature and above are rough.
For Ag in ordering F1-3 76% of the rms force isn't harmonic at 300 K, so that element's motion is rough from there.
No separate long-range electric term is added to the phonons, so the splitting of longitudinal from transverse optical modes is missing at Γ and rough near it.

Wall time and hardware
The phonons, the pair distributions and the neutron spectra together, in the learned potential, for ordering F1-1 (60 atoms in the cell): 59 s on one H100 and 20 CPU cores, both shared with up to five other calculations.
The phonons, the pair distributions and the neutron spectra together, in the learned potential, for ordering F1-3 (60 atoms in the cell): 57 s on one H100 and 20 CPU cores, both shared with up to five other calculations.
